# A search under pressure: CsRbAgBrF2

DFT here is VASP in r²SCAN+rVV10.

S1 at 5 GPa, as DFT relaxed it:
Pmmn (origin choice 1); a 4.441, b 6.184, c 9.339, α 90.0, β 90.0, γ 90.0
Cs 2a 0.000 0.000 0.754
Rb 2b 0.500 0.000 0.427
Ag 2a 0.500 0.500 0.837
Br 2b 0.000 0.500 0.970
F 4e 0.500 0.261 0.645
Cs has 8 Br/F at 2.93–3.69 Å; Rb has 7 Br/F at 2.60–3.70 Å; Ag has 4 Br/F at 2.32–2.54 Å.

VASP's OSZICAR for S1 at 5 GPa, and the stress from its OUTCAR, to which the script adds a correction for the finite basis (the Pulay stress):
       N       E                     dE             d eps       ncg     rms          rms(c)
DAV:   1    -0.183897844872E+03   -0.18390E+03   -0.59610E+00  4360   0.222E+01    0.136E+01
DAV:   2    -0.183666239101E+03    0.23161E+00   -0.11890E+00  4112   0.738E+00    0.105E+01
DAV:   3    -0.183445088490E+03    0.22115E+00   -0.10004E+00  4840   0.119E+01    0.136E+01
DAV:   4    -0.183461713779E+03   -0.16625E-01   -0.30514E-01  4320   0.629E+00    0.128E+00
DAV:   5    -0.183448497868E+03    0.13216E-01   -0.47084E-02  4472   0.159E+00    0.186E+00
DAV:   6    -0.183445492484E+03    0.30054E-02   -0.13531E-02  5304   0.664E-01    0.471E+00
DAV:   7    -0.183441217447E+03    0.42750E-02   -0.94768E-03  4864   0.121E+00    0.935E-01
DAV:   8    -0.183440009040E+03    0.12084E-02   -0.28095E-02  4840   0.166E+00    0.124E+01
DAV:   9    -0.183435470774E+03    0.45383E-02   -0.13369E-02  4384   0.115E+00    0.476E+00
DAV:  10    -0.183435123549E+03    0.34722E-03   -0.54934E-03  5064   0.497E-01    0.105E+00
DAV:  11    -0.183435208642E+03   -0.85093E-04   -0.54990E-04  4520   0.148E-01    0.920E-01
DAV:  12    -0.183435178453E+03    0.30189E-04   -0.41358E-04  4624   0.159E-01    0.106E-01
DAV:  13    -0.183435183631E+03   -0.51785E-05   -0.80572E-05  4104   0.770E-02    0.796E-02
DAV:  14    -0.183435186241E+03   -0.26099E-05   -0.88322E-06  2744   0.308E-02
   1 F= -.18343519E+03 E0= -.18343519E+03  d E =-.186417E-14
  in kB      47.76653    48.13309    47.59871     0.00000     0.00000     0.00000
  external pressure =       47.83 kB  Pullay stress =        0.00 kB

S302 at 5 GPa, as DFT relaxed it:
Amm2; a 3.864, b 3.612, c 18.227, α 90.0, β 90.0, γ 90.0
Cs 2b 0.500 0.500 0.489
Rb 2a 0.000 0.000 0.156
Ag 2b 0.500 0.500 0.299
Br 2a 0.000 0.000 0.347
F 2a 0.000 0.500 0.042
F 2b 0.500 0.500 0.179
Cs has 8 Br/F at 2.82–3.70 Å; Rb has 7 Br/F at 2.68–3.48 Å; Ag has 5 Br/F at 2.19–2.79 Å.

VASP's OSZICAR for S302 at 5 GPa, and the stress from its OUTCAR, to which the script adds a correction for the finite basis (the Pulay stress):
       N       E                     dE             d eps       ncg     rms          rms(c)
DAV:   1    -0.919056261134E+02   -0.91906E+02   -0.22886E+00  6504   0.205E+01    0.752E+00
DAV:   2    -0.917816684701E+02    0.12396E+00   -0.44116E-01  5728   0.660E+00    0.605E+00
DAV:   3    -0.916883890958E+02    0.93279E-01   -0.38889E-01  7376   0.113E+01    0.972E+00
DAV:   4    -0.916822878125E+02    0.61013E-02   -0.11776E-01  6336   0.584E+00    0.229E+00
DAV:   5    -0.916788806585E+02    0.34072E-02   -0.28569E-02  7048   0.102E+00    0.220E+00
DAV:   6    -0.916751420319E+02    0.37386E-02   -0.35302E-03  7440   0.110E+00    0.102E+00
DAV:   7    -0.916720876111E+02    0.30544E-02   -0.80560E-03  7376   0.153E+00    0.454E+00
DAV:   8    -0.916717474287E+02    0.34018E-03   -0.30171E-03  6552   0.383E-01    0.470E+00
DAV:   9    -0.916708376329E+02    0.90980E-03   -0.20248E-03  7672   0.749E-01    0.194E+00
DAV:  10    -0.916708448083E+02   -0.71754E-05   -0.71382E-04  7120   0.138E-01    0.105E+00
DAV:  11    -0.916708410655E+02    0.37428E-05   -0.60079E-05  7776   0.424E-02    0.651E-01
DAV:  12    -0.916708262982E+02    0.14767E-04   -0.71707E-05  7528   0.658E-02    0.142E-01
DAV:  13    -0.916708259745E+02    0.32368E-06   -0.22371E-05  7352   0.689E-02    0.439E-02
DAV:  14    -0.916708278254E+02   -0.18509E-05   -0.69704E-06  6120   0.267E-02    0.600E-02
DAV:  15    -0.916708277341E+02    0.91325E-07   -0.97949E-07  3384   0.164E-02
   1 F= -.91670828E+02 E0= -.91670828E+02  d E =-.854748E-25
  in kB      47.49147    47.19163    47.33286     0.00000     0.00000     0.00000
  external pressure =       47.34 kB  Pullay stress =        0.00 kB

S9 at 5 GPa, as DFT relaxed it:
P1; a 7.742, b 10.175, c 14.647, α 69.9, β 81.2, γ 70.6
Cs 0.667 0.739 0.154
Cs 0.329 0.254 0.263
Cs 0.921 0.736 0.405
Cs 0.581 0.256 0.510
Cs 0.172 0.749 0.651
Cs 0.395 0.427 0.855
Cs 0.418 0.752 0.902
Cs 0.837 0.259 0.760
Rb 0.107 0.573 0.062
Rb 0.644 0.424 0.100
Rb 0.087 0.251 0.014
Rb 0.355 0.573 0.312
Rb 0.894 0.421 0.349
Rb 0.606 0.577 0.564
Rb 0.148 0.422 0.602
Rb 0.861 0.576 0.816
Ag 0.662 0.150 0.025
Ag 0.093 0.842 0.143
Ag 0.900 0.153 0.269
Ag 0.351 0.843 0.388
Ag 0.145 0.156 0.521
Ag 0.614 0.849 0.639
Ag 0.407 0.153 0.774
Ag 0.841 0.854 0.897
Br 0.733 0.019 0.207
Br 0.014 0.981 0.963
Br 0.989 0.026 0.449
Br 0.257 0.975 0.209
Br 0.246 0.031 0.699
Br 0.509 0.970 0.462
Br 0.484 0.029 0.956
Br 0.767 0.977 0.713
F 0.748 0.354 0.935
F 0.376 0.332 0.057
F 0.622 0.650 0.365
F 0.027 0.632 0.235
F 0.975 0.358 0.172
F 0.629 0.344 0.297
F 0.878 0.652 0.617
F 0.279 0.636 0.485
F 0.220 0.364 0.429
F 0.878 0.348 0.547
F 0.114 0.674 0.863
F 0.533 0.646 0.734
F 0.126 0.337 0.805
F 0.477 0.361 0.675
F 0.369 0.654 0.114
F 0.775 0.640 0.986
Cs has 7 Br/F at 2.75–3.66 Å; Rb has 7 Br/F at 2.61–3.75 Å; Ag has 4 Br/F at 2.28–3.03 Å.

VASP's OSZICAR for S9 at 5 GPa, and the stress from its OUTCAR, to which the script adds a correction for the finite basis (the Pulay stress):
       N       E                     dE             d eps       ncg     rms          rms(c)
DAV:   1     0.777108670633E+04    0.77711E+04   -0.24292E+05  6210   0.183E+03
DAV:   2     0.550907544101E+03   -0.72202E+04   -0.68432E+04  7830   0.821E+02
DAV:   3    -0.820457745628E+03   -0.13714E+04   -0.13208E+04  9810   0.382E+02
DAV:   4    -0.948171221426E+03   -0.12771E+03   -0.12220E+03  9690   0.131E+02
DAV:   5    -0.959463399531E+03   -0.11292E+02   -0.10966E+02  9855   0.330E+01
DAV:   6    -0.961748635993E+03   -0.22852E+01   -0.22619E+01 10560   0.103E+01    0.142E+02
DAV:   7    -0.774155679742E+03    0.18759E+03   -0.64891E+01  8535   0.368E+01    0.460E+01
DAV:   8    -0.762269115556E+03    0.11887E+02   -0.12771E+01 10395   0.148E+01    0.428E+01
DAV:   9    -0.744454834878E+03    0.17814E+02   -0.19281E+01  9465   0.254E+01    0.388E+01
DAV:  10    -0.734628394950E+03    0.98264E+01   -0.36830E+01  9300   0.288E+01    0.348E+01
DAV:  11    -0.735427662626E+03   -0.79927E+00   -0.56626E+00  8565   0.120E+01    0.297E+01
DAV:  12    -0.734375496692E+03    0.10522E+01   -0.29137E+00  8265   0.815E+00    0.953E+00
DAV:  13    -0.733677410147E+03    0.69809E+00   -0.31603E+00  9480   0.115E+01    0.991E+00
DAV:  14    -0.733649418036E+03    0.27992E-01   -0.98776E-01  8955   0.496E+00    0.233E+01
DAV:  15    -0.733544369007E+03    0.10505E+00   -0.71889E-01  8400   0.597E+00    0.962E+00
DAV:  16    -0.733482095558E+03    0.62273E-01   -0.86748E-01  8100   0.428E+00    0.475E+00
DAV:  17    -0.733495061149E+03   -0.12966E-01   -0.26439E-01  9540   0.167E+00    0.725E+00
DAV:  18    -0.733499007374E+03   -0.39462E-02   -0.28622E-02  9105   0.656E-01    0.766E+00
DAV:  19    -0.733500035830E+03   -0.10285E-02   -0.11418E-02  9690   0.671E-01    0.614E+00
DAV:  20    -0.733490747973E+03    0.92879E-02   -0.45189E-02  9315   0.161E+00    0.270E+00
DAV:  21    -0.733491901953E+03   -0.11540E-02   -0.37382E-02  9570   0.961E-01    0.385E+00
DAV:  22    -0.733490156734E+03    0.17452E-02   -0.31544E-03  8820   0.378E-01    0.328E+00
DAV:  23    -0.733488500787E+03    0.16559E-02   -0.11412E-02  9480   0.575E-01    0.117E+00
DAV:  24    -0.733488392418E+03    0.10837E-03   -0.96882E-03  9135   0.542E-01    0.553E-01
DAV:  25    -0.733488362766E+03    0.29652E-04   -0.13172E-03  7875   0.108E-01    0.552E-01
DAV:  26    -0.733487884736E+03    0.47803E-03   -0.18386E-03  8670   0.239E-01    0.858E-01
DAV:  27    -0.733487741598E+03    0.14314E-03   -0.10655E-03  8970   0.224E-01    0.221E-01
DAV:  28    -0.733487795543E+03   -0.53945E-04   -0.33279E-04  7575   0.586E-02    0.399E-01
DAV:  29    -0.733487793492E+03    0.20516E-05   -0.11411E-05  4005   0.229E-02
   1 F= -.73348779E+03 E0= -.73348779E+03  d E =-.722284E-39
  in kB      46.44873    46.34410    46.52638    -0.06898     0.12546    -0.02669
  external pressure =       46.44 kB  Pullay stress =        0.00 kB

CsF at 5 GPa, as DFT relaxed it:
Pm-3m; a 3.475, b 3.475, c 3.475, α 90.0, β 90.0, γ 90.0
Cs 1b 0.500 0.500 0.500
F 1a 0.000 0.000 0.000
Cs has 8 F at 3.01 Å.

VASP's OSZICAR for CsF at 5 GPa, and the stress from its OUTCAR, to which the script adds a correction for the finite basis (the Pulay stress):
       N       E                     dE             d eps       ncg     rms          rms(c)
DAV:   1    -0.347182539821E+02   -0.34718E+02   -0.36846E-01  1280   0.270E+00    0.135E+00
DAV:   2    -0.347177919914E+02    0.46199E-03   -0.13461E-02  1872   0.786E-01    0.889E-01
DAV:   3    -0.347179612691E+02   -0.16928E-03   -0.45773E-04  1296   0.102E-01    0.470E-01
DAV:   4    -0.347180430612E+02   -0.81792E-04   -0.12856E-04  1616   0.511E-02    0.980E-02
DAV:   5    -0.347180378710E+02    0.51902E-05   -0.12626E-05  1552   0.214E-02    0.308E-02
DAV:   6    -0.347180367951E+02    0.10759E-05   -0.23260E-06  1632   0.104E-02    0.381E-03
DAV:   7    -0.347180372148E+02   -0.41969E-06   -0.76708E-08  1040   0.190E-03
   1 F= -.34718037E+02 E0= -.34718037E+02  d E =-.332928E-32
  in kB      48.11754    48.11754    48.11754    -0.00000    -0.00000     0.00000
  external pressure =       48.12 kB  Pullay stress =        0.00 kB

RbF at 5 GPa, as DFT relaxed it:
Pm-3m; a 3.244, b 3.244, c 3.244, α 90.0, β 90.0, γ 90.0
Rb 1a 0.000 0.000 0.000
F 1b 0.500 0.500 0.500
Rb has 8 F at 2.81 Å.

VASP's OSZICAR for RbF at 5 GPa, and the stress from its OUTCAR, to which the script adds a correction for the finite basis (the Pulay stress):
       N       E                     dE             d eps       ncg     rms          rms(c)
DAV:   1    -0.243857430660E+02   -0.24386E+02   -0.31889E-01  1344   0.281E+00    0.662E-01
DAV:   2    -0.243845619714E+02    0.11811E-02   -0.95735E-03  2224   0.593E-01    0.471E-01
DAV:   3    -0.243842680006E+02    0.29397E-03   -0.11651E-03  1856   0.135E-01    0.769E-01
DAV:   4    -0.243842690257E+02   -0.10251E-05   -0.71986E-06  1856   0.140E-02    0.601E-01
DAV:   5    -0.243843318884E+02   -0.62863E-04   -0.18802E-04  1984   0.542E-02    0.267E-01
DAV:   6    -0.243843310157E+02    0.87267E-06   -0.14432E-05  2048   0.808E-03    0.249E-01
DAV:   7    -0.243843314046E+02   -0.38890E-06   -0.19129E-07  1856   0.133E-03
   1 F= -.24384331E+02 E0= -.24384331E+02  d E =-.360301E-16
  in kB      47.50035    47.50035    47.50035     0.00000     0.00000     0.00000
  external pressure =       47.50 kB  Pullay stress =        0.00 kB

AgBr at 5 GPa, as DFT relaxed it:
Fm-3m; a 5.587, b 5.587, c 5.587, α 90.0, β 90.0, γ 90.0
Ag 4a 0.000 0.000 0.000
Br 4b 0.500 0.000 0.000
Ag has 6 Br at 2.79 Å.

VASP's OSZICAR for AgBr at 5 GPa, and the stress from its OUTCAR, to which the script adds a correction for the finite basis (the Pulay stress):
       N       E                     dE             d eps       ncg     rms          rms(c)
DAV:   1    -0.326605025833E+02   -0.32661E+02   -0.71370E-01  1536   0.711E+00    0.830E-01
DAV:   2    -0.326542939715E+02    0.62086E-02   -0.26107E-02  1968   0.209E+00    0.526E-01
DAV:   3    -0.326529055013E+02    0.13885E-02   -0.30444E-03  1952   0.576E-01    0.179E-01
DAV:   4    -0.326527512963E+02    0.15421E-03   -0.84278E-04  1840   0.472E-01    0.293E-02
DAV:   5    -0.326527379848E+02    0.13311E-04   -0.89829E-05  1840   0.158E-01    0.144E-02
DAV:   6    -0.326527442917E+02   -0.63069E-05   -0.95441E-06  1952   0.215E-02    0.122E-03
DAV:   7    -0.326527438279E+02    0.46379E-06   -0.31731E-07  1296   0.329E-03
   1 F= -.32652744E+02 E0= -.32652744E+02  d E =-.358375E-39
  in kB      45.47933    45.47933    45.47933     0.00000     0.00000     0.00000
  external pressure =       45.48 kB  Pullay stress =        0.00 kB
